# Fermi surface and conduction: Sc2Ti3Si3H30, polymorph S28

The nominal charges in Sc2Ti3Si3H30 are Sc +3, Ti +4, Si +4 and H -1.

The Fermi surface of state S28, which stands for 100% of the polymorph at 300 K (VASP, r²SCAN without spin polarisation or U; no spin–orbit coupling; BoltzTraP2; directions are Cartesian; ± is the change on a mesh twice as coarse)
| Quantity at 300 K | Value |
| --- | --- |
| Bands that are partly filled | 4 |
| The widest one's width (eV) | 1.91 |
| States per eV and atom | 0.115 ± 0.005 |
| Mean σ/τ (10¹⁹ S/(m s)) | 3.94 ± 0.30 |
| Unscreened plasma energy along (0.00, 0.00, 1.00) (eV) | under 0.01 |
| Unscreened plasma energy along (0.00, 1.00, 0.00) (eV) | 1.01 ± 0.08 |
| Unscreened plasma energy along (1.00, 0.00, 0.00) (eV) | 2.19 ± 0.07 |
| Root mean square speed (10⁶ m/s) | 0.27 |
| Resistivity times free path, for grains side by side (10⁻¹⁶ Ω m²) | 76.2 ± 2.1 |
| Seebeck coefficient with one time between collisions (μV/K) | +17.0 ± 1.1 |

Conditions
The crystal conducts over twenty times worse along (0.00, 0.00, 1.00) than across it, so band transport hardly applies that way.

Wall time and hardware
VASP, r²SCAN, the density and the bands on the dense mesh, with their sums; 38 atoms; 2372 s on 16 CPUs (AMD EPYC)
